# A shear to the peak of the stress for F1-1: K5Mn5Se3Br9

Its self-consistent runs, the preliminary ones and those for corrections included. Energies and band edges depend on the cutoff and k-points, and different programs and functionals share no zero. A gap that is reported also takes in k-points off these meshes
| Program | Functional | Cutoff (eV) | Cell | Å³/atom | k-points | Energy (eV) | Band edges on its mesh (eV) | Pressure (GPa) | Largest force (eV/Å) |
| --- | --- | --- | --- | --- | --- | --- | --- | --- | --- |
| Our DFT code | r2scan+rvv10 (spin) | 500 | K5Mn5Se3Br9 | 29.639 | 9 | −68809.59478 | 4.5850 6.5078 | −0.283 | 0.1834 |
| Our DFT code | r2scan+rvv10 (spin) | 500 | K5Mn5Se3Br9 | 29.414 | 9 | −68809.61950 | 4.7110 6.6001 | −0.004 | 0.0103 |
| Our DFT code | r2scan+rvv10 (spin) | 500 | K5Mn5Se3Br9 | 29.414 | 20 | −68809.61963 | 4.7110 6.6002 | −0.004 | 0.0104 |
| Our DFT code | r2scan+rvv10 (spin) | 500 | K5Mn5Se3Br9 | 29.414 | 18 | −68809.61576 | 4.7100 6.5989 | −0.006 | 0.0005 |
| Our DFT code | r2scan+rvv10 (spin) | 500 | K5Mn5Se3Br9 | 29.708 | 18 | −68809.60693 | 4.5649 6.5120 | −0.244 | 0.0016 |
| Our DFT code | r2scan+rvv10 (spin) | 500 | K5Mn5Se3Br9 | 29.708 | 18 | −68809.60922 | 4.6259 6.5214 | −0.215 | 0.0014 |
| Our DFT code | r2scan+rvv10 (spin) | 500 | K5Mn5Se3Br9 | 29.708 | 18 | −68809.60760 | 4.6224 6.5148 | −0.230 | 0.0007 |
| Our DFT code | r2scan+rvv10 (spin) | 500 | K5Mn5Se3Br9 | 29.414 | 18 | −68809.61253 | 4.7097 6.5996 | −0.005 | 0.0013 |
| Our DFT code | r2scan+rvv10 (spin) | 500 | K5Mn5Se3Br9 | 29.414 | 18 | −68809.61362 | 4.7127 6.5941 | −0.016 | 0.0007 |
| Our DFT code | r2scan+rvv10 (spin) | 500 | K5Mn5Se3Br9 | 29.407 | 18 | −68809.61582 | 4.7135 6.6014 | 0.001 | 0.0014 |
| Our DFT code | r2scan+rvv10 (spin) | 500 | K5Mn5Se3Br9 | 29.387 | 18 | −68809.55786 | 4.7331 6.6034 | 0.048 | 0.0014 |
| Our DFT code | r2scan+rvv10 (spin) | 500 | K5Mn5Se3Br9 | 29.449 | 18 | −68809.55817 | 4.7136 6.5859 | −0.001 | 0.0017 |
| Our DFT code | r2scan+rvv10 (spin) | 500 | K5Mn5Se3Br9 | 29.506 | 18 | −68809.38107 | 4.7219 6.5636 | 0.055 | 0.0019 |
| Our DFT code | r2scan+rvv10 (spin) | 500 | K5Mn5Se3Br9 | 29.580 | 18 | −68809.38125 | 4.7035 6.5442 | 0.002 | 0.0015 |
| Our DFT code | r2scan+rvv10 (spin) | 500 | K5Mn5Se3Br9 | 29.710 | 18 | −68809.13362 | 4.6100 6.5574 | 0.099 | 0.0013 |
| Our DFT code | r2scan+rvv10 (spin) | 500 | K5Mn5Se3Br9 | 29.871 | 18 | −68809.16685 | 4.5008 6.5176 | 0.071 | 0.0022 |
| Our DFT code | r2scan+rvv10 (spin) | 500 | K5Mn5Se3Br9 | 30.066 | 18 | −68809.21725 | 4.3852 6.4549 | −0.021 | 0.0007 |
| Our DFT code | r2scan+rvv10 (spin) | 500 | K5Mn5Se3Br9 | 30.226 | 18 | −68809.25825 | 4.2979 6.3971 | −0.130 | 0.0007 |
| Our DFT code | r2scan+rvv10 (spin) | 500 | K5Mn5Se3Br9 | 30.270 | 18 | −68809.27949 | 4.2551 6.3738 | −0.182 | 0.0015 |
| Our DFT code | r2scan+rvv10 (spin) | 500 | K5Mn5Se3Br9 | 30.161 | 18 | −68809.28515 | 4.2847 6.4009 | −0.125 | 0.0020 |
| Our DFT code | r2scan+rvv10 (spin) | 500 | K5Mn5Se3Br9 | 29.944 | 18 | −68809.29025 | 4.3483 6.4617 | 0.002 | 0.0015 |
| Our DFT code | r2scan+rvv10 (spin) | 500 | K5Mn5Se3Br9 | 29.943 | 18 | −68809.29037 | 4.3472 6.4628 | 0.003 | 0.0012 |
| Our DFT code | r2scan+rvv10 (spin) | 500 | K5Mn5Se3Br9 | 29.515 | 18 | −68809.48304 | 4.7084 6.5653 | −0.006 | 0.0011 |
| Our DFT code | r2scan+rvv10 (spin) | 500 | K5Mn5Se3Br9 | 29.506 | 18 | −68809.48308 | 4.7104 6.5673 | −0.001 | 0.0010 |
| Our DFT code | r2scan+rvv10 (spin) | 500 | K5Mn5Se3Br9 | 29.645 | 18 | −68809.25891 | 4.6672 6.5474 | 0.047 | 0.0005 |
| Our DFT code | r2scan+rvv10 (spin) | 500 | K5Mn5Se3Br9 | 29.709 | 18 | −68809.26097 | 4.6308 6.5425 | 0.019 | 0.0011 |
| Our DFT code | r2scan+rvv10 (spin) | 500 | K5Mn5Se3Br9 | 29.767 | 18 | −68809.26260 | 4.5939 6.5371 | −0.003 | 0.0010 |
| Our DFT code | r2scan+rvv10 (spin) | 500 | K5Mn5Se3Br9 | 29.772 | 18 | −68809.26294 | 4.5894 6.5365 | −0.003 | 0.0016 |
| Our DFT code | r2scan+rvv10 (spin) | 500 | K5Mn5Se3Br9 | 29.676 | 18 | −68809.32249 | 4.6561 6.5330 | −0.007 | 0.0024 |
| Our DFT code | r2scan+rvv10 (spin) | 500 | K5Mn5Se3Br9 | 29.665 | 18 | −68809.32244 | 4.6652 6.5321 | −0.008 | 0.0016 |
| Our DFT code | r2scan+rvv10 (spin) | 500 | K5Mn5Se3Br9 | 29.646 | 18 | −68809.32215 | 4.6762 6.5347 | 0.002 | 0.0011 |
| Our DFT code | r2scan+rvv10 (spin) | 500 | K5Mn5Se3Br9 | 29.868 | 18 | −68809.20795 | 4.5250 6.5254 | 0.001 | 0.0018 |
| Our DFT code | r2scan+rvv10 (spin) | 500 | K5Mn5Se3Br9 | 29.937 | 18 | −68809.22166 | 4.4564 6.5067 | 0.022 | 0.0012 |
| Our DFT code | r2scan+rvv10 (spin) | 500 | K5Mn5Se3Br9 | 30.090 | 18 | −68809.25977 | 4.3346 6.4573 | −0.034 | 0.0016 |
| Our DFT code | r2scan+rvv10 (spin) | 500 | K5Mn5Se3Br9 | 30.227 | 18 | −68809.28024 | 4.2439 6.4210 | −0.131 | 0.0015 |
| Our DFT code | r2scan+rvv10 (spin) | 500 | K5Mn5Se3Br9 | 30.048 | 18 | −68809.28735 | 4.3074 6.4486 | −0.048 | 0.0014 |
| Our DFT code | r2scan+rvv10 (spin) | 500 | K5Mn5Se3Br9 | 29.959 | 18 | −68809.28786 | 4.3452 6.4693 | 0.007 | 0.0026 |
| Our DFT code | r2scan+rvv10 (spin) | 500 | K5Mn5Se3Br9 | 29.967 | 18 | −68809.28788 | 4.3423 6.4669 | 0.002 | 0.0009 |
